# Phonons of AgBF4 in DFT: AgB3PbF12

Calculated with VASP (r²SCAN+rVV10) and phonopy.

## The displacements

| Run | Atom | Displacement (Å) | Energy above the undisplaced cell (meV) | Restoring force over displacement (eV/Å²) | Electronic steps |
| --- | --- | --- | --- | --- | --- |
| 1 | B 1 | −0.0137 −0.0090 −0.0114 | 8.75 | 36.539 | 9 |
| 2 | B 1 | 0.0137 0.0090 −0.0114 | 8.85 | 36.850 | 9 |
| 3 | F 17 | −0.0137 −0.0090 −0.0114 | 6.84 | 26.441 | 9 |
| 4 | F 17 | 0.0137 0.0090 −0.0114 | 2.97 | 7.865 | 9 |
| 5 | F 33 | −0.0137 −0.0090 −0.0114 | 2.46 | 6.616 | 9 |
| 6 | F 33 | 0.0137 0.0090 −0.0114 | 6.68 | 26.346 | 9 |
| 7 | F 49 | 0.0000 −0.0200 0.0000 | 5.65 | 19.155 | 9 |
| 8 | F 49 | −0.0137 −0.0090 −0.0114 | 5.25 | 16.992 | 9 |
| 9 | F 49 | 0.0137 0.0090 −0.0114 | 2.24 | 6.131 | 9 |
| 10 | Ag 81 | −0.0137 −0.0090 −0.0114 | 1.92 | 3.301 | 8 |
| 11 | Ag 81 | 0.0137 0.0090 −0.0114 | 1.93 | 3.313 | 9 |
| 12 | B 1 | 0.0137 0.0090 0.0114 | 8.34 | 34.917 | 9 |
| 13 | B 1 | −0.0137 −0.0090 0.0114 | 8.43 | 35.596 | 9 |
| 14 | F 17 | 0.0137 0.0090 0.0114 | 6.06 | 24.050 | 9 |
| 15 | F 17 | −0.0137 −0.0090 0.0114 | 2.98 | 7.858 | 8 |
| 16 | F 33 | 0.0137 0.0090 0.0114 | 2.98 | 6.564 | 9 |
| 17 | F 33 | −0.0137 −0.0090 0.0114 | 6.17 | 23.938 | 9 |
| 18 | F 49 | 0.0000 0.0200 0.0000 | 5.11 | 20.705 | 9 |
| 19 | F 49 | 0.0137 0.0090 0.0114 | 4.55 | 18.070 | 9 |
| 20 | F 49 | −0.0137 −0.0090 0.0114 | 3.07 | 6.402 | 9 |
| 21 | Ag 81 | 0.0137 0.0090 0.0114 | 2.20 | 3.279 | 9 |
| 22 | Ag 81 | −0.0137 −0.0090 0.0114 | 2.20 | 3.230 | 9 |

## The run that the report quotes

```
DAV:   3    -0.839306732833E+03    0.89456E-02   -0.33680E-01  1408   0.175E+00    0.855E-01
DAV:   4    -0.839299937036E+03    0.67958E-02   -0.31753E-02  1424   0.766E-01    0.411E-01
DAV:   5    -0.839299587681E+03    0.34935E-03   -0.84370E-03  1504   0.393E-01    0.981E-02
DAV:   6    -0.839299531928E+03    0.55752E-04   -0.57961E-04  1608   0.127E-01    0.447E-02
DAV:   7    -0.839299594507E+03   -0.62579E-04   -0.25376E-04  1424   0.587E-02    0.253E-02
DAV:   8    -0.839299598372E+03   -0.38648E-05   -0.27669E-05  1184   0.337E-02    0.592E-03
DAV:   9    -0.839299599544E+03   -0.11717E-05   -0.59661E-06   728   0.119E-02
   1 F= -.83929960E+03 E0= -.83929960E+03  d E =-.632479E-44
```

```
  FREE ENERGIE OF THE ION-ELECTRON SYSTEM (eV)
  ---------------------------------------------------
  free  energy   TOTEN  =      -839.29959954 eV

  energy  without entropy=     -839.29959954  energy(sigma->0) =     -839.29959954
 POSITION                                       TOTAL-FORCE (eV/Angst)
 -----------------------------------------------------------------------------------
     -0.53579     -3.88076     -2.09457        -0.551446     -0.278606      0.419490
     -0.54953     -9.07601     -2.08313        -0.005288      0.011070      0.016527
     -0.54953     -3.88972     -8.71226        -0.001483     -0.000579      0.004859
     -0.54953     -9.07601     -8.71226         0.001465      0.000654      0.008067
      0.54953     -6.48286    -11.17514         0.000310      0.005492     -0.017177
      0.54953     -1.29657    -11.17514         0.001450     -0.001822     -0.010049
      0.54953     -6.48286     -4.54601        -0.009063     -0.014789     -0.010148
      0.54953     -1.29657     -4.54601         0.000680      0.017343     -0.023696
     -3.42768    -11.66915     -5.39769        -0.002245     -0.001698      0.012201
     -3.42768     -6.48286     -5.39769         0.002386      0.001808      0.016427
      4.52674     -6.48286     -5.39769         0.005322     -0.006192      0.006640
      4.52674     -1.29657     -5.39769         0.013697      0.006259     -0.000710
      3.42768      1.29657     -7.86058         0.015134     -0.003074     -0.006874
      3.42768     -3.88972     -7.86058         0.003920      0.002428     -0.015132
     -4.52674     -3.88972     -7.86058        -0.002325      0.002451     -0.007616
     -4.52674     -9.07601     -7.86058         0.008677     -0.003133      0.001146
      4.64023      1.29657     -7.18481        -0.001776      0.002593      0.009114
      4.64023     -3.88972     -7.18481         0.007068     -0.000612      0.010834
     -3.31420     -3.88972     -7.18481         0.009163      0.000239      0.009504
     -3.31420     -9.07601     -7.18481         0.005565      0.000712      0.007225
     -4.64023    -11.66915     -6.07346        -0.007226      0.000162     -0.010418
     -4.64023     -6.48286     -6.07346        -0.010862     -0.001152     -0.012660
      3.31420     -6.48286     -6.07346        -0.010595      0.001188     -0.008960
      3.31420     -1.29657     -6.07346        -0.013608     -0.002103     -0.008467
     -0.66302     -1.29657     -3.87024        -0.004272     -0.005773      0.011398
     -0.66302     -6.48286     -3.87024         0.000083      0.001945      0.003029
     -0.66302     -1.29657    -10.49937        -0.009103      0.000361      0.010058
     -0.66302     -6.48286    -10.49937        -0.010091     -0.001289      0.011878
      0.66302     -9.07601     -9.38803         0.006786     -0.000005     -0.008218
      0.66302     -3.88972     -9.38803         0.007962      0.000465     -0.007610
      0.66302     -9.07601     -2.75889         0.011422     -0.001965     -0.011941
      0.66302     -3.88972     -2.75889         0.309607      0.037560     -0.193294
      2.35153      1.29657     -6.97323        -0.019039      0.000542     -0.005057
      2.35153     -3.88972     -6.97323        -0.016408      0.000047     -0.003009
     -5.60290     -3.88972     -6.97323        -0.012584     -0.000993     -0.009184
     -5.60290     -9.07601     -6.97323        -0.014511      0.002438     -0.014560
     -2.35153    -11.66915     -6.28504         0.015346     -0.000025      0.006942
     -2.35153     -6.48286     -6.28504         0.014340     -0.000534      0.006128
      5.60290     -6.48286     -6.28504         0.012395      0.001292      0.008780
      5.60290     -1.29657     -6.28504         0.006309     -0.003778      0.015743
      1.62569     -6.48286    -10.28779         0.015595     -0.000382     -0.004549
      1.62569     -1.29657    -10.28779         0.013847      0.000200     -0.006830
      1.62569     -6.48286     -3.65866         0.015695      0.007174     -0.007397
      1.62569     -1.29657     -3.65866         0.013110     -0.007033     -0.003551
     -1.62569     -3.88972     -2.97048         0.088215      0.040133     -0.018316
     -1.62569     -9.07601     -2.97048        -0.013468     -0.002860      0.004764
     -1.62569     -3.88972     -9.59961        -0.013794      0.000019      0.009860
     -1.62569     -9.07601     -9.59961        -0.015345     -0.000429      0.007649
      3.34217      0.15292     -8.68612         0.013257      0.018943      0.000003
      3.34217     -5.03337     -8.68612         0.017074      0.018685      0.001608
     -4.61225     -5.03337     -8.68612         0.016758      0.016370      0.000036
     -4.61225    -10.21966     -8.68612         0.014241      0.022210     -0.003179
     -3.34217     -2.44022     -4.57215        -0.016541      0.020844     -0.002928
     -3.34217     -7.62651     -4.57215        -0.017418      0.018583     -0.003738
      4.61225      2.74607     -4.57215        -0.018841      0.021676     -0.000231
      4.61225     -2.44022     -4.57215        -0.021163      0.014391      0.003082
      0.63504     -5.33921    -12.00069        -0.014975     -0.022338      0.006808
      0.63504     -0.15292    -12.00069        -0.018314     -0.019538     -0.000224
      0.63504     -5.33921     -5.37155        -0.015584     -0.012829      0.003675
      0.63504     -0.15292     -5.37155        -0.018868     -0.025051      0.004642
     -0.63504     -2.74607     -1.25758         0.082568      0.016665     -0.056608
     -0.63504     -7.93236     -1.25758         0.018779     -0.027539     -0.003967
     -0.63504     -2.74607     -7.88671         0.017711     -0.017435      0.001031
     -0.63504     -7.93236     -7.88671         0.016950     -0.018255     -0.000397
     -3.34217    -10.52550     -4.57215        -0.016830     -0.018274     -0.001266
     -3.34217     -5.33921     -4.57215        -0.018357     -0.019541     -0.004213
      4.61225     -5.33921     -4.57215        -0.020604     -0.015505      0.001458
      4.61225     -0.15292     -4.57215        -0.021157     -0.019733      0.002395
      3.34217     -7.93236     -8.68612         0.014746     -0.016357     -0.000337
      3.34217     -2.74607     -8.68612         0.014870     -0.021591      0.002715
     -4.61225    -13.11865     -8.68612         0.017406     -0.019244      0.000742
     -4.61225     -7.93236     -8.68612         0.011434     -0.019737     -0.002577
     -0.63504     -5.03337     -1.25758         0.092547      0.172747     -0.138132
     -0.63504    -10.21966     -1.25758         0.019994      0.016078     -0.001160
     -0.63504     -5.03337     -7.88671         0.018508      0.019207      0.001178
     -0.63504    -10.21966     -7.88671         0.017838      0.019039      0.000234
      0.63504     -7.62651    -12.00069        -0.017344      0.016260      0.002565
      0.63504     -2.44022    -12.00069        -0.015728      0.020465      0.000577
      0.63504     -7.62651     -5.37155        -0.016532      0.020578      0.001782
      0.63504     -2.44022     -5.37155        -0.016098      0.014192      0.007139
     -2.56667    -11.66915     -2.20194        -0.003714     -0.003614     -0.009497
     -2.56667     -6.48286     -2.20194         0.014985      0.015958     -0.003062
     -2.56667    -11.66915     -8.83107         0.001285     -0.002202     -0.012751
     -2.56667     -6.48286     -8.83107         0.002721      0.001055     -0.013133
      2.56667      1.29657    -11.05633         0.000567      0.000535      0.013163
      2.56667     -3.88972    -11.05633        -0.001145     -0.000144      0.013178
      2.56667      1.29657     -4.42719         0.002701      0.001380      0.010354
      2.56667     -3.88972     -4.42719         0.020214     -0.000243     -0.005197
     -1.41054     -3.88972     -5.51651        -0.009229     -0.002063     -0.012000
     -1.41054     -9.07601     -5.51651        -0.001666      0.000849     -0.011017
      6.54388      1.29657     -5.51651         0.002920     -0.008425     -0.030381
      6.54388     -3.88972     -5.51651         0.000797      0.001826     -0.013647
      1.41054     -6.48286     -7.74176         0.001886     -0.001030      0.009351
      1.41054     -1.29657     -7.74176         0.003188      0.001845      0.008963
     -6.54388    -11.66915     -7.74176        -0.018076      0.003912      0.018566
     -6.54388     -6.48286     -7.74176         0.001218      0.010643      0.021557
 -----------------------------------------------------------------------------------
    total drift:                                0.001250      0.000461     -0.000431
```

## Frequencies at the wave vectors that the supercell holds, in THz

(0.000, 0.500, 0.500): 0.89 0.89 1.10 1.10 1.73 1.73 1.73 1.73 2.04 2.04 2.32 2.32 2.35 2.35 2.63 2.63 2.80 2.80 2.80 2.80 2.96 2.96 3.27 3.27 3.77 3.77 3.98 3.98 3.99 3.99 4.12 4.12 4.76 4.76 5.34 5.34 10.58 10.58 10.64 10.64 10.89 10.89 10.90 10.90 15.31 15.31 15.42 15.42 15.47 15.47 15.56 15.56 15.84 15.84 16.10 16.10 23.11 23.11 23.14 23.14 29.19 29.19 29.42 29.42 31.02 31.02 31.25 31.25 32.27 32.27 34.30 34.30

(0.500, 0.500, 0.000): 1.17 1.17 1.32 1.32 1.73 1.73 2.00 2.00 2.05 2.05 2.33 2.33 2.46 2.46 2.65 2.65 3.01 3.01 3.21 3.21 3.24 3.24 3.62 3.62 3.66 3.66 4.05 4.05 4.24 4.24 4.62 4.62 4.71 4.71 5.02 5.02 10.53 10.53 10.69 10.69 10.78 10.78 11.21 11.21 15.23 15.23 15.40 15.40 15.52 15.52 15.61 15.61 15.83 15.83 15.84 15.84 23.04 23.04 23.05 23.05 29.58 29.58 29.59 29.59 30.61 30.61 31.95 31.95 32.66 32.66 33.21 33.21

(0.500, 0.000, 0.500): 1.34 1.34 1.34 1.34 1.60 1.60 1.60 1.60 2.15 2.15 2.15 2.15 2.42 2.42 2.42 2.42 3.08 3.08 3.08 3.08 3.46 3.46 3.46 3.46 4.22 4.22 4.22 4.22 4.39 4.39 4.39 4.39 4.72 4.72 4.72 4.72 10.53 10.53 10.53 10.53 11.14 11.14 11.14 11.14 15.30 15.30 15.30 15.30 15.56 15.56 15.56 15.56 15.84 15.84 15.84 15.84 23.05 23.05 23.05 23.05 30.11 30.11 30.11 30.11 30.91 30.91 30.91 30.91 32.83 32.83 32.83 32.83

Further known sources of error: the electrons' incomplete convergence; the phonons' missing dipole–dipole term.
